# The removal of an element for F1-1: MnSn4HN3

Its self-consistent runs, the preliminary ones and those for corrections included. Energies and band edges depend on the cutoff and k-points, and different programs and functionals share no zero
| Program | Functional | Cutoff (eV) | Cell | Å³/atom | k-points | Energy (eV) | Pressure (GPa) | Largest force (eV/Å) |
| --- | --- | --- | --- | --- | --- | --- | --- | --- |
| VASP | r2scan+rvv10 (spin) | 500 | N4 | 22.291 | 15 | −36.05273 |  | 0.8849 |
| VASP | r2scan+rvv10 | 600 | N4 | 20.298 | 9 | −36.10098 | 0.019 | 0.0264 |
| VASP | r2scan+rvv10 | 600 | N4 | 20.020 | 9 | −36.10134 | 0.048 | 0.0305 |
| VASP | r2scan+rvv10 | 600 | N4 | 20.020 | 39 | −36.10165 | −0.016 | 0.0299 |
| VASP | r2scan+rvv10 (spin) | 500 | Mn1N1 | 9.319 | 16 | −26.23013 |  | 0.0000 |
| VASP | r2scan+rvv10 (spin) | 600 | Mn1N1 | 9.189 | 47 | −26.25809 | 0.049 | 0.0000 |
| VASP | r2scan+rvv10 (spin) | 500 | Mn2N2 | 9.189 | 144 | −52.73777 |  | 0.0000 |
| VASP | r2scan+rvv10 (spin) | 500 | Mn1N1 | 9.189 | 104 | −26.24740 |  | 0.0000 |
| VASP | r2scan+rvv10 (spin) | 500 | Mn1N1 | 9.189 | 84 | −26.24663 |  | 0.0000 |
| VASP | r2scan+rvv10 (spin) | 500 | Mn2N2 | 9.189 | 144 | −51.90851 |  | 0.0000 |
| VASP | r2scan+rvv10 (spin) | 500 | Mn4N4 | 9.189 | 89 | −105.03354 |  | 0.0000 |
| VASP | r2scan+rvv10 (spin) | 500 | Mn1N1 | 9.189 | 119 | −26.24878 |  | 0.0000 |
| VASP | r2scan+rvv10 (spin) | 500 | Mn4N4 | 9.189 | 98 | −104.74776 |  | 0.8227 |
| VASP | r2scan+rvv10 (spin) | 600 | Mn2N2 | 9.164 | 30 | −52.77361 | −0.189 | 0.0000 |
| VASP | r2scan+rvv10 (spin) | 600 | Mn2N2 | 9.164 | 275 | −52.75892 | −0.918 | 0.0000 |
